# A shear to the peak of the stress for F1-1: Mg3Ga2B4O12

Its self-consistent runs, the preliminary ones and those for corrections included. Energies and band edges depend on the cutoff and k-points, and different programs and functionals share no zero. A gap that is reported also takes in k-points off these meshes
| Program | Functional | Cutoff (eV) | Cell | Å³/atom | k-points | Energy (eV) | Band edges on its mesh (eV) | Pressure (GPa) | Largest force (eV/Å) |
| --- | --- | --- | --- | --- | --- | --- | --- | --- | --- |
| Our DFT code | r2scan+rvv10 | 500 | Mg3Ga2B4O12 | 9.883 | 20 | −20825.23741 | 5.5138 9.8428 | 0.005 | 0.0027 |
| Our DFT code | r2scan+rvv10 | 500 | Mg3Ga2B4O12 | 9.883 | 60 | −20825.23742 | 5.5138 9.8428 | 0.005 | 0.0027 |
| Our DFT code | r2scan+rvv10 | 500 | Mg3Ga2B4O12 | 9.883 | 43 | −20825.23603 | 5.4808 9.8427 | −0.010 | 0.0003 |
| Our DFT code | r2scan+rvv10 | 500 | Mg3Ga2B4O12 | 9.982 | 43 | −20825.22470 | 5.3669 9.6782 | −0.962 | 0.0015 |
| Our DFT code | r2scan+rvv10 | 500 | Mg3Ga2B4O12 | 9.982 | 43 | −20825.21302 | 5.3628 9.6814 | −1.635 | 0.0019 |
| Our DFT code | r2scan+rvv10 | 500 | Mg3Ga2B4O12 | 9.982 | 43 | −20825.22029 | 5.3410 9.6895 | −1.177 | 0.0021 |
| Our DFT code | r2scan+rvv10 | 500 | Mg3Ga2B4O12 | 9.883 | 43 | −20825.23678 | 5.4790 9.8430 | −0.094 | 0.0007 |
| Our DFT code | r2scan+rvv10 | 500 | Mg3Ga2B4O12 | 9.883 | 43 | −20825.23060 | 5.4839 9.8428 | 0.084 | 0.0010 |
| Our DFT code | r2scan+rvv10 | 500 | Mg3Ga2B4O12 | 9.889 | 43 | −20825.23898 | 5.4719 9.8331 | −0.250 | 0.0017 |
| Our DFT code | r2scan+rvv10 | 500 | Mg3Ga2B4O12 | 9.901 | 43 | −20825.24237 | 5.4524 9.8135 | −1.005 | 0.0008 |
| Our DFT code | r2scan+rvv10 | 500 | Mg3Ga2B4O12 | 9.840 | 43 | −20825.24817 | 5.5303 9.9129 | −0.428 | 0.0003 |
| Our DFT code | r2scan+rvv10 | 500 | Mg3Ga2B4O12 | 9.780 | 43 | −20825.24952 | 5.6065 10.0114 | −0.051 | 0.0015 |
| Our DFT code | r2scan+rvv10 | 500 | Mg3Ga2B4O12 | 9.783 | 43 | −20825.24962 | 5.6041 10.0089 | 0.108 | 0.0008 |
| Our DFT code | r2scan+rvv10 | 500 | Mg3Ga2B4O12 | 9.788 | 43 | −20825.24975 | 5.5975 10.0002 | −0.006 | 0.0008 |
| Our DFT code | r2scan+rvv10 | 500 | Mg3Ga2B4O12 | 9.787 | 43 | −20825.24976 | 5.5988 10.0019 | 0.004 | 0.0011 |
| Our DFT code | r2scan+rvv10 | 500 | Mg3Ga2B4O12 | 9.787 | 43 | −20825.24975 | 5.5983 10.0012 | −0.002 | 0.0013 |
| Our DFT code | r2scan+rvv10 | 500 | Mg3Ga2B4O12 | 9.787 | 43 | −20825.24976 | 5.5986 10.0016 | 0.002 | 0.0011 |
